# A search for the first reaction for F1-1: Li20Zr2Ti

Its self-consistent runs, the preliminary ones and those for corrections included. Energies and band edges depend on the cutoff and k-points, and different programs and functionals share no zero
| Program | Functional | Cutoff (eV) | Cell | Å³/atom | k-points | Energy (eV) | Pressure (GPa) | Largest force (eV/Å) |
| --- | --- | --- | --- | --- | --- | --- | --- | --- |
| VASP | r2scan+rvv10 (spin) | 500 | Ba4F10 | 16.908 | 8 | −188.24522 |  | 0.0803 |
| VASP | r2scan+rvv10 (spin) | 600 | Ba4F10 | 16.628 | 12 | −188.27629 | −0.018 | 0.0041 |
| VASP | r2scan+rvv10 | 500 | Ba4F10 | 16.628 | 17 | −187.78273 |  | 0.1502 |
| VASP | r2scan+rvv10 (spin) | 500 | Ba4F10 | 16.628 | 17 | −188.26577 |  | 0.0234 |
| VASP | r2scan+rvv10 (spin) | 500 | Ba4F10 | 16.628 | 17 | −187.78274 |  | 0.1486 |
| VASP | r2scan+rvv10 (spin) | 500 | Ba4F10 | 16.628 | 17 | −188.26095 |  | 0.0336 |
| VASP | r2scan+rvv10 (spin) | 500 | Ba4F10 | 16.628 | 17 | −188.26021 |  | 0.0372 |
| VASP | r2scan+rvv10 (spin) | 500 | Ba4F10 | 16.628 | 17 | −188.09607 |  | 0.1714 |
| VASP | r2scan+rvv10 (spin) | 500 | Ba8F20 | 16.628 | 12 | −376.52258 |  | 0.0342 |
| VASP | r2scan+rvv10 (spin) | 600 | Ba4F10 | 16.628 | 42 | −188.26671 | −0.033 | 0.0603 |
| VASP | r2scan+rvv10 (spin) | 500 | Ba1F2 | 19.762 | 10 | −45.63153 |  | 0.0000 |
| VASP | r2scan+rvv10 | 600 | Ba1F2 | 19.520 | 8 | −45.62520 | 0.014 | 0.0000 |
| VASP | r2scan+rvv10 | 600 | Ba1F2 | 19.520 | 20 | −45.62528 | −0.003 | 0.0000 |
| VASP | r2scan+rvv10 (spin) | 500 | Ba4F8 | 17.914 | 10 | −182.44329 |  | 0.0223 |
| VASP | r2scan+rvv10 | 600 | Ba4F8 | 17.558 | 8 | −182.44200 | 0.011 | 0.0232 |
| VASP | r2scan+rvv10 | 600 | Ba4F8 | 17.558 | 28 | −182.44258 | −0.007 | 0.0232 |
| VASP | r2scan+rvv10 (spin) | 500 | Ba2F4 | 17.015 | 10 | −90.81487 |  | 0.0000 |
| VASP | r2scan+rvv10 | 600 | Ba2F4 | 16.470 | 8 | −90.82953 | 0.026 | 0.0000 |
| VASP | r2scan+rvv10 | 600 | Ba2F4 | 16.470 | 24 | −90.82941 | −0.010 | 0.0000 |
| VASP | r2scan+rvv10 (spin) | 500 | Ba1Li1F3 | 12.611 | 10 | −59.09642 |  | 0.0000 |
| VASP | r2scan+rvv10 | 600 | Ba1Li1F3 | 12.436 | 8 | −59.09704 | −0.006 | 0.0000 |
| VASP | r2scan+rvv10 | 600 | Ba1Li1F3 | 12.436 | 28 | −59.09820 | −0.016 | 0.0000 |
